# Ordering by a cluster expansion and Monte Carlo: YScAl16Hg2O28

DFT here is VASP in r²SCAN+rVV10.

## The cells

The lattice of YScAl16Hg2O28 (F1), in its primitive cell (Å, degrees and fractional coordinates), with the shared sites' fillings Al 0.889, Sc 0.0556, Y 0.0556
P1; a 7.346, b 7.548, c 9.571, α 81.7, β 88.2, γ 81.1
Al/Sc/Y 0.807 0.963 0.242
Al/Sc/Y 0.457 0.123 0.023
Al/Sc/Y 0.949 0.639 0.838
Al/Sc/Y 0.325 0.542 0.770
O 0.501 0.305 0.124
O 0.825 0.902 0.428
O 0.768 0.798 0.904
O 0.982 0.881 0.677
O 0.620 0.931 0.147
O 0.096 0.523 0.698
O 0.162 0.669 0.923
Hg 0.337 0.830 0.393
Al/Sc/Y 0.587 0.745 0.054
Al/Sc/Y 0.189 0.867 0.050
Al/Sc/Y 0.702 0.403 0.767
Al/Sc/Y 0.096 0.276 0.801
O 0.256 0.054 0.137
O 0.373 0.678 0.128
O 0.535 0.562 0.892
O 0.618 0.237 0.456
O 0.422 0.920 0.922
O 0.746 0.640 0.681
O 0.898 0.408 0.906
Al/Sc/Y 0.874 0.101 0.518
Al/Sc/Y 0.315 0.481 0.057
Al/Sc/Y 0.947 0.581 0.233
Al/Sc/Y 0.471 0.196 0.605
Al/Sc/Y 0.818 0.028 0.820
O 0.995 0.809 0.177
O 0.904 0.538 0.414
O 0.285 0.325 0.911
O 0.488 0.402 0.671
O 0.130 0.422 0.181
O 0.879 0.230 0.688
O 0.670 0.190 0.918
Al/Sc/Y 0.906 0.686 0.540
Al/Sc/Y 0.109 0.193 0.241
Al/Sc/Y 0.732 0.339 0.060
Al/Sc/Y 0.194 0.938 0.741
Al/Sc/Y 0.570 0.796 0.771
O 0.748 0.552 0.137
O 0.096 0.103 0.420
O 0.059 0.030 0.892
O 0.254 0.153 0.674
O 0.875 0.176 0.185
O 0.359 0.773 0.687
O 0.631 0.012 0.688
Hg 0.535 0.522 0.393

The last line of VASP's OSZICAR on the fine mesh, in eV for the primitive cell
F1-1, 48 atoms: 1 F= -.55062195E+03 E0= -.55062195E+03  d E =-.514026E-18
O2, 48 atoms: 1 F= -.54981359E+03 E0= -.54981359E+03  d E =-.935601E-17
O3, 48 atoms: 1 F= -.54976989E+03 E0= -.54976989E+03  d E =-.205094E-32
O4, 48 atoms: 1 F= -.54971459E+03 E0= -.54971459E+03  d E =-.741699E-77
O5, 48 atoms: 1 F= -.54964121E+03 E0= -.54964121E+03  d E =-.136757E-25
O6, 48 atoms: 1 F= -.54918707E+03 E0= -.54918707E+03  d E =-.226668E-11
O7, 48 atoms: 1 F= -.54907072E+03 E0= -.54907072E+03  d E =-.152756E-21
O8, 48 atoms: 1 F= -.54863365E+03 E0= -.54863365E+03  d E =-.527781E-84
O9, 48 atoms: 1 F= -.54845679E+03 E0= -.54845679E+03  d E =-.123505E-24
O10, 48 atoms: 1 F= -.54813075E+03 E0= -.54813075E+03  d E =-.591121E-59
O11, 48 atoms: 1 F= -.54778344E+03 E0= -.54778344E+03  d E =-.329069E-88
O12, 48 atoms: 1 F= -.54756587E+03 E0= -.54756587E+03  d E =-.148252-115
O13, 48 atoms: 1 F= -.54750308E+03 E0= -.54750308E+03  d E =-.336411E-22
O14, 48 atoms: 1 F= -.54695512E+03 E0= -.54695512E+03  d E =-.407641E-20
F1-SQS, 48 atoms: 1 F= -.54659998E+03 E0= -.54659998E+03  d E =-.438106E-17

Orderings in DFT, in meV per atom from the lowest. Those without an earlier name are named O with their rank
| Ordering | Atoms | Space group | Volume (Å³/atom) | Gap in r²SCAN+rVV10 (eV) | DFT | Predicted with it left out |
| --- | --- | --- | --- | --- | --- | --- |
| F1-1 | 48 | P1 | 10.69 | 3.512 | 0.00 | 4.55 |
| O2 | 48 | P1 | 10.65 | 3.271 | 16.84 | 17.78 |
| O3 | 48 | P1 | 10.70 | 3.643 | 17.75 | 15.72 |
| O4 | 48 | P1 | 10.46 | 3.118 | 18.90 | 31.13 |
| O5 | 48 | P1 | 10.69 | 3.557 | 20.43 | 21.24 |
| O6 | 48 | P1 | 10.65 | 3.389 | 29.89 | 21.82 |
| O7 | 48 | P1 | 10.59 | 3.376 | 32.32 | 34.37 |
| O8 | 48 | P1 | 10.65 | 2.963 | 41.42 | 41.51 |
| O9 | 48 | P1 | 10.73 | 3.230 | 45.11 | 33.26 |
| O10 | 48 | P1 | 10.81 | 3.071 | 51.90 | 47.47 |
| O11 | 48 | P1 | 10.75 | 2.922 | 59.14 | 66.02 |
| O12 | 48 | P1 | 10.69 | 2.807 | 63.67 | 66.70 |
| O13 | 48 | P1 | 10.52 | 2.359 | 64.98 | 67.81 |
| O14 | 48 | P1 | 10.86 | 2.409 | 76.39 | 76.33 |
| F1-SQS | 48 | P1 | 10.85 | 2.859 | 83.79 | 77.08 |

## The lowest new orderings as DFT relaxed them

O2: a 7.285, b 7.402, c 9.720, α 80.1, β 87.0, γ 82.3
Al 0.797 0.956 0.231
Al 0.456 0.117 0.020
Al 0.954 0.653 0.828
Al 0.339 0.539 0.780
O 0.497 0.296 0.122
O 0.801 0.927 0.413
O 0.767 0.803 0.905
O 0.996 0.882 0.699
O 0.609 0.926 0.139
O 0.119 0.519 0.709
O 0.161 0.681 0.923
Hg 0.333 0.870 0.401
Al 0.582 0.739 0.048
Al 0.181 0.854 0.053
Al 0.707 0.406 0.782
Al 0.094 0.280 0.808
O 0.250 0.041 0.128
O 0.363 0.671 0.127
O 0.535 0.561 0.902
O 0.577 0.254 0.453
O 0.418 0.921 0.915
O 0.760 0.638 0.696
O 0.898 0.418 0.910
Sc 0.857 0.165 0.497
Al 0.318 0.475 0.055
Al 0.934 0.557 0.224
Al 0.472 0.204 0.621
Al 0.828 0.033 0.814
O 0.987 0.790 0.184
O 0.897 0.474 0.403
O 0.287 0.326 0.916
O 0.505 0.405 0.685
O 0.125 0.416 0.169
O 0.884 0.253 0.697
O 0.674 0.190 0.917
Y 0.956 0.681 0.524
Al 0.104 0.183 0.220
Al 0.727 0.339 0.057
Al 0.210 0.926 0.772
Al 0.583 0.800 0.773
O 0.735 0.545 0.136
O 0.116 0.107 0.400
O 0.054 0.036 0.904
O 0.253 0.153 0.686
O 0.872 0.174 0.176
O 0.375 0.772 0.693
O 0.644 0.022 0.686
Hg 0.494 0.541 0.391
Energy 16.84 meV per atom.

O3: a 7.291, b 7.473, c 9.695, α 78.8, β 89.4, γ 82.4
Al 0.820 0.933 0.243
Al 0.457 0.122 0.019
Al 0.948 0.667 0.817
Al 0.325 0.554 0.766
O 0.500 0.306 0.113
O 0.850 0.863 0.427
O 0.771 0.806 0.897
O 0.984 0.905 0.698
O 0.617 0.939 0.151
O 0.094 0.545 0.686
O 0.161 0.684 0.910
Hg 0.343 0.851 0.410
Sc 0.591 0.729 0.060
Al 0.179 0.860 0.049
Al 0.693 0.415 0.784
Al 0.081 0.290 0.804
O 0.257 0.042 0.123
O 0.347 0.666 0.127
O 0.531 0.571 0.886
O 0.570 0.246 0.449
O 0.407 0.932 0.910
O 0.751 0.647 0.682
O 0.894 0.427 0.908
Y 0.877 0.138 0.507
Al 0.308 0.477 0.047
Al 0.964 0.550 0.240
Al 0.457 0.213 0.614
Al 0.820 0.040 0.818
O 0.993 0.784 0.172
O 0.932 0.489 0.423
O 0.276 0.340 0.906
O 0.489 0.413 0.679
O 0.134 0.406 0.172
O 0.867 0.266 0.703
O 0.673 0.191 0.921
Al 0.913 0.644 0.540
Al 0.124 0.172 0.224
Al 0.740 0.326 0.066
Al 0.206 0.939 0.771
Al 0.576 0.805 0.768
O 0.761 0.513 0.159
O 0.151 0.096 0.403
O 0.050 0.042 0.905
O 0.235 0.170 0.680
O 0.885 0.156 0.194
O 0.361 0.790 0.684
O 0.630 0.030 0.688
Hg 0.498 0.533 0.387
Energy 17.75 meV per atom.

## Every temperature

Canonical Monte Carlo (mchammer), cooling 16 boxes of 6×4×4 cells with 1728 shared sites, for about 131 kept sweeps at each temperature. Energies are from the lowest ordering in DFT, and ± is the standard error over the boxes. Vibrations are left out. The random limit has 78.65 meV per atom (± 3.91 over refits, in its height over the lowest ordering's fitted energy), and an entropy of 0.1597 k per atom, from which the rest is integrated. Its error grows on cooling, and can take it below zero
| T (K) | Energy (meV/atom) | Heat capacity (k per shared site) | Entropy (k/atom) | Free energy (meV/atom) |
| --- | --- | --- | --- | --- |
| 40000 | 72.47 ± 0.09 | 0.006 ± 0.000 | 0.1588 | −474.89 |
| 16000 | 58.27 ± 0.08 | 0.049 ± 0.002 | 0.1516 | −150.73 |
| 9000 | 39.15 ± 0.07 | 0.135 ± 0.003 | 0.1323 | −63.48 |
| 7829 | 33.56 ± 0.05 | 0.161 ± 0.004 | 0.1246 | −50.49 |
| 7528 | 32.09 ± 0.07 | 0.154 ± 0.003 | 0.1224 | −47.28 |
| 7227 | 30.53 ± 0.05 | 0.164 ± 0.004 | 0.1199 | −44.14 |
| 6926 | 28.99 ± 0.05 | 0.161 ± 0.005 | 0.1174 | −41.06 |
| 6625 | 27.38 ± 0.05 | 0.162 ± 0.002 | 0.1146 | −38.05 |
| 6324 | 25.64 ± 0.03 | 0.161 ± 0.003 | 0.1115 | −35.12 |
| 6000 | 23.97 ± 0.03 | 0.170 ± 0.005 | 0.1084 | −32.05 |
| 5721 | 22.48 ± 0.04 | 0.169 ± 0.003 | 0.1054 | −29.48 |
| 5420 | 20.86 ± 0.04 | 0.156 ± 0.003 | 0.1020 | −26.79 |
| 5119 | 19.26 ± 0.05 | 0.161 ± 0.004 | 0.0985 | −24.19 |
| 4818 | 17.85 ± 0.07 | 0.142 ± 0.004 | 0.0952 | −21.67 |
| 4000 | 14.11 ± 0.08 | 0.119 ± 0.005 | 0.0853 | −15.28 |
| 3000 | 10.20 ± 0.07 | 0.085 ± 0.004 | 0.0720 | −8.42 |
| 2400 | 8.43 ± 0.05 | 0.072 ± 0.003 | 0.0644 | −4.87 |
| 2000 | 7.34 ± 0.06 | 0.056 ± 0.002 | 0.0585 | −2.75 |
| 1700 | 6.61 ± 0.06 | 0.056 ± 0.004 | 0.0539 | −1.29 |
| 1450 | 6.05 ± 0.03 | 0.047 ± 0.002 | 0.0498 | −0.17 |
| 1200 | 5.57 ± 0.04 | 0.048 ± 0.002 | 0.0456 | 0.86 |
| 1050 | 5.27 ± 0.04 | 0.046 ± 0.002 | 0.0424 | 1.43 |
| 900 | 4.97 ± 0.03 | 0.046 ± 0.002 | 0.0388 | 1.96 |
| 780 | 4.76 ± 0.03 | 0.057 ± 0.002 | 0.0358 | 2.35 |
| 680 | 4.53 ± 0.03 | 0.058 ± 0.003 | 0.0323 | 2.64 |
| 600 | 4.36 ± 0.03 | 0.059 ± 0.003 | 0.0291 | 2.85 |
| 520 | 4.19 ± 0.03 | 0.065 ± 0.004 | 0.0256 | 3.04 |
| 450 | 4.01 ± 0.02 | 0.075 ± 0.005 | 0.0212 | 3.19 |
| 390 | 3.84 ± 0.02 | 0.058 ± 0.004 | 0.0166 | 3.28 |
| 340 | 3.73 ± 0.02 | 0.059 ± 0.006 | 0.0132 | 3.35 |
| 300 | 3.65 ± 0.02 | 0.049 ± 0.006 | 0.0102 | 3.39 |
| 260 | 3.57 ± 0.02 | 0.045 ± 0.006 | 0.0066 | 3.42 |
| 225 | 3.50 ± 0.02 | 0.032 ± 0.004 | 0.0033 | 3.43 |
| 195 | 3.46 ± 0.01 | 0.017 ± 0.003 | 0.0010 | 3.44 |
| 170 | 3.42 ± 0.01 | 0.032 ± 0.025 | −0.0011 | 3.44 |
| 145 | 3.41 ± 0.01 | 0.005 ± 0.002 | −0.0021 | 3.44 |
| 125 | 3.40 ± 0.01 | 0.035 ± 0.033 | −0.0030 | 3.43 |
| 105 | 3.39 ± 0.00 | 0.000 ± 0.000 | −0.0037 | 3.43 |
| 90 | 3.39 ± 0.00 | 0.000 ± 0.000 | −0.0037 | 3.42 |
| 75 | 3.39 ± 0.00 | 0.000 ± 0.000 | −0.0037 | 3.42 |
| 62 | 3.39 ± 0.00 | 0.000 ± 0.000 | −0.0037 | 3.41 |
| 50 | 3.39 ± 0.00 | 0.000 ± 0.000 | −0.0037 | 3.41 |
| 40 | 3.39 ± 0.00 | 0.000 ± 0.000 | −0.0037 | 3.41 |

Order of Al/Sc/Y in those boxes. α is the Warren–Cowley parameter of a shell, with its number of neighbours: negative where unlike neighbours are commoner than by chance. The strongest wave's share of the occupations' variance, and the correlation beyond a quarter of the box along each axis (a root mean square), are near 0 without long-range order. Both leave out the order that comes from each element's preference for kinds of site, which the next table has, so they are also 0 in a crystal that is fully ordered in that way
| T (K) | α at 3.32 Å (11.3) | Strongest wave | Far along a | Far along b | Far along c |
| --- | --- | --- | --- | --- | --- |
| 40000 | 0.006 | 0.030 | 0.02 | 0.02 | 0.02 |
| 16000 | 0.009 | 0.031 | 0.02 | 0.02 | 0.02 |
| 9000 | 0.001 | 0.029 | 0.02 | 0.02 | 0.02 |
| 7829 | −0.003 | 0.027 | 0.02 | 0.02 | 0.02 |
| 7528 | −0.004 | 0.027 | 0.02 | 0.02 | 0.02 |
| 7227 | −0.007 | 0.026 | 0.02 | 0.02 | 0.02 |
| 6926 | −0.008 | 0.026 | 0.02 | 0.02 | 0.02 |
| 6625 | −0.010 | 0.025 | 0.02 | 0.02 | 0.02 |
| 6324 | −0.012 | 0.025 | 0.02 | 0.02 | 0.02 |
| 6000 | −0.013 | 0.024 | 0.02 | 0.02 | 0.02 |
| 5721 | −0.015 | 0.024 | 0.02 | 0.02 | 0.02 |
| 5420 | −0.017 | 0.023 | 0.02 | 0.02 | 0.02 |
| 5119 | −0.019 | 0.023 | 0.02 | 0.02 | 0.02 |
| 4818 | −0.021 | 0.023 | 0.02 | 0.02 | 0.02 |
| 4000 | −0.026 | 0.022 | 0.02 | 0.02 | 0.02 |
| 3000 | −0.032 | 0.021 | 0.02 | 0.02 | 0.02 |
| 2400 | −0.032 | 0.021 | 0.02 | 0.02 | 0.02 |
| 2000 | −0.029 | 0.020 | 0.02 | 0.02 | 0.02 |
| 1700 | −0.027 | 0.020 | 0.02 | 0.02 | 0.02 |
| 1450 | −0.023 | 0.020 | 0.02 | 0.02 | 0.02 |
| 1200 | −0.017 | 0.019 | 0.02 | 0.02 | 0.02 |
| 1050 | −0.013 | 0.019 | 0.02 | 0.02 | 0.02 |
| 900 | −0.007 | 0.017 | 0.02 | 0.02 | 0.02 |
| 780 | −0.002 | 0.017 | 0.02 | 0.02 | 0.02 |
| 680 | 0.003 | 0.015 | 0.02 | 0.02 | 0.02 |
| 600 | 0.008 | 0.014 | 0.02 | 0.01 | 0.02 |
| 520 | 0.013 | 0.012 | 0.01 | 0.01 | 0.01 |
| 450 | 0.018 | 0.010 | 0.01 | 0.01 | 0.01 |
| 390 | 0.022 | 0.008 | 0.01 | 0.01 | 0.01 |
| 340 | 0.026 | 0.006 | 0.01 | 0.01 | 0.01 |
| 300 | 0.029 | 0.004 | 0.00 | 0.01 | 0.01 |
| 260 | 0.032 | 0.003 | 0.00 | 0.00 | 0.00 |
| 225 | 0.034 | 0.001 | 0.00 | 0.00 | 0.00 |
| 195 | 0.036 | 0.001 | 0.00 | 0.00 | 0.00 |
| 170 | 0.037 | 0.000 | 0.00 | 0.00 | 0.00 |
| 145 | 0.037 | 0.000 | 0.00 | 0.00 | 0.00 |
| 125 | 0.037 | 0.000 | 0.00 | 0.00 | 0.00 |
| 105 | 0.037 | 0.000 | 0.00 | 0.00 | 0.00 |
| 90 | 0.037 | 0.000 | 0.00 | 0.00 | 0.00 |
| 75 | 0.037 | 0.000 | 0.00 | 0.00 | 0.00 |
| 62 | 0.037 | 0.000 | 0.00 | 0.00 | 0.00 |
| 50 | 0.037 | 0.000 | 0.00 | 0.00 | 0.00 |
| 40 | 0.037 | 0.000 | 0.00 | 0.00 | 0.00 |

The three sizes side by side, as 4×2×2 / 4×4×2 / 6×4×4 cells, with about 2667 / 652 / 131 kept sweeps at each temperature. A larger box whose energy stays above a smaller one's may have fallen out of equilibrium, and its entropy is then too high
| T (K) | Energy (meV/atom) | Heat capacity (k per shared site) | Strongest wave of Al/Sc/Y |
| --- | --- | --- | --- |
| 40000 | 72.56 / 72.47 / 72.47 | 0.01 / 0.01 / 0.01 | 0.15 / 0.08 / 0.03 |
| 16000 | 58.31 / 58.34 / 58.27 | 0.05 / 0.05 / 0.05 | 0.15 / 0.08 / 0.03 |
| 9000 | 38.63 / 38.91 / 39.15 | 0.13 / 0.13 / 0.14 | 0.13 / 0.08 / 0.03 |
| 7829 | 33.27 / 33.49 / 33.56 | 0.15 / 0.16 / 0.16 | 0.13 / 0.07 / 0.03 |
| 7528 | 31.78 / 31.93 / 32.09 | 0.16 / 0.16 / 0.15 | 0.12 / 0.07 / 0.03 |
| 7227 | 30.22 / 30.40 / 30.53 | 0.16 / 0.16 / 0.16 | 0.12 / 0.07 / 0.03 |
| 6926 | 28.52 / 28.84 / 28.99 | 0.16 / 0.16 / 0.16 | 0.12 / 0.07 / 0.03 |
| 6625 | 26.89 / 27.11 / 27.38 | 0.17 / 0.17 / 0.16 | 0.12 / 0.07 / 0.03 |
| 6324 | 25.26 / 25.68 / 25.64 | 0.17 / 0.17 / 0.16 | 0.11 / 0.07 / 0.02 |
| 6000 | 23.71 / 23.86 / 23.97 | 0.17 / 0.16 / 0.17 | 0.11 / 0.06 / 0.02 |
| 5721 | 22.20 / 22.30 / 22.48 | 0.17 / 0.17 / 0.17 | 0.11 / 0.06 / 0.02 |
| 5420 | 20.63 / 20.71 / 20.86 | 0.16 / 0.16 / 0.16 | 0.11 / 0.06 / 0.02 |
| 5119 | 18.96 / 19.27 / 19.26 | 0.16 / 0.16 / 0.16 | 0.10 / 0.06 / 0.02 |
| 4818 | 17.68 / 17.66 / 17.85 | 0.15 / 0.15 / 0.14 | 0.10 / 0.06 / 0.02 |
| 4000 | 13.66 / 13.95 / 14.11 | 0.13 / 0.13 / 0.12 | 0.09 / 0.06 / 0.02 |
| 3000 | 9.83 / 10.05 / 10.20 | 0.10 / 0.10 / 0.09 | 0.09 / 0.05 / 0.02 |
| 2400 | 8.17 / 8.14 / 8.43 | 0.09 / 0.08 / 0.07 | 0.09 / 0.05 / 0.02 |
| 2000 | 6.78 / 7.11 / 7.34 | 0.07 / 0.07 / 0.06 | 0.08 / 0.05 / 0.02 |
| 1700 | 6.19 / 6.30 / 6.61 | 0.07 / 0.06 / 0.06 | 0.08 / 0.05 / 0.02 |
| 1450 | 5.69 / 5.75 / 6.05 | 0.06 / 0.05 / 0.05 | 0.08 / 0.05 / 0.02 |
| 1200 | 5.24 / 5.37 / 5.57 | 0.05 / 0.05 / 0.05 | 0.07 / 0.05 / 0.02 |
| 1050 | 5.00 / 5.01 / 5.27 | 0.05 / 0.04 / 0.05 | 0.07 / 0.04 / 0.02 |
| 900 | 4.78 / 4.79 / 4.97 | 0.05 / 0.05 / 0.05 | 0.07 / 0.04 / 0.02 |
| 780 | 4.58 / 4.58 / 4.76 | 0.05 / 0.05 / 0.06 | 0.06 / 0.04 / 0.02 |
| 680 | 4.40 / 4.41 / 4.53 | 0.06 / 0.06 / 0.06 | 0.06 / 0.04 / 0.02 |
| 600 | 4.25 / 4.25 / 4.36 | 0.06 / 0.06 / 0.06 | 0.05 / 0.03 / 0.01 |
| 520 | 4.07 / 4.08 / 4.19 | 0.07 / 0.07 / 0.06 | 0.04 / 0.03 / 0.01 |
| 450 | 3.91 / 3.94 / 4.01 | 0.07 / 0.07 / 0.08 | 0.03 / 0.02 / 0.01 |
| 390 | 3.77 / 3.80 / 3.84 | 0.07 / 0.07 / 0.06 | 0.02 / 0.02 / 0.01 |
| 340 | 3.66 / 3.69 / 3.73 | 0.07 / 0.07 / 0.06 | 0.01 / 0.01 / 0.01 |
| 300 | 3.58 / 3.60 / 3.65 | 0.07 / 0.06 / 0.05 | 0.01 / 0.01 / 0.00 |
| 260 | 3.50 / 3.51 / 3.57 | 0.06 / 0.05 / 0.05 | 0.00 / 0.00 / 0.00 |
| 225 | 3.43 / 3.44 / 3.50 | 0.04 / 0.04 / 0.03 | 0.00 / 0.00 / 0.00 |
| 195 | 3.40 / 3.40 / 3.46 | 0.02 / 0.01 / 0.02 | 0.00 / 0.00 / 0.00 |
| 170 | 3.39 / 3.40 / 3.42 | 0.00 / 0.01 / 0.03 | 0.00 / 0.00 / 0.00 |
| 145 | 3.39 / 3.40 / 3.41 | 0.00 / 0.01 / 0.01 | 0.00 / 0.00 / 0.00 |
| 125 | 3.39 / 3.39 / 3.40 | 0.00 / 0.00 / 0.03 | 0.00 / 0.00 / 0.00 |
| 105 | 3.39 / 3.39 / 3.39 | 0.00 / 0.00 / 0.00 | 0.00 / 0.00 / 0.00 |
| 90 | 3.39 / 3.39 / 3.39 | 0.00 / 0.00 / 0.00 | 0.00 / 0.00 / 0.00 |
| 75 | 3.39 / 3.39 / 3.39 | 0.00 / 0.00 / 0.00 | 0.00 / 0.00 / 0.00 |
| 62 | 3.39 / 3.39 / 3.39 | 0.00 / 0.00 / 0.00 | 0.00 / 0.00 / 0.00 |
| 50 | 3.39 / 3.39 / 3.39 | 0.00 / 0.00 / 0.00 | 0.00 / 0.00 / 0.00 |
| 40 | 3.39 / 3.39 / 3.39 | 0.00 / 0.00 / 0.00 | 0.00 / 0.00 / 0.00 |
